# A shear to the peak of the stress for F1-1: Ba12Mg7Be2As6Cl24

Its self-consistent runs, the preliminary ones and those for corrections included. Energies and band edges depend on the cutoff and k-points, and different programs and functionals share no zero. A gap that is reported also takes in k-points off these meshes
| Program | Functional | Cutoff (eV) | Cell | Å³/atom | k-points | Energy (eV) | Band edges on its mesh (eV) | Pressure (GPa) | Largest force (eV/Å) |
| --- | --- | --- | --- | --- | --- | --- | --- | --- | --- |
| Our DFT code | r2scan+rvv10 | 500 | Ba12Mg7Be2As6Cl24 | 28.422 | 6 | −140497.12495 | 5.6303 7.7082 | 0.000 | 0.0018 |
| Our DFT code | r2scan+rvv10 | 500 | Ba12Mg7Be2As6Cl24 | 28.422 | 18 | −140497.12853 | 5.6301 7.7079 | 0.001 | 0.0043 |
| Our DFT code | r2scan+rvv10 | 500 | Ba12Mg7Be2As6Cl24 | 28.422 | 7 | −140497.12016 | 5.6474 7.7560 | 0.019 | 0.0010 |
| Our DFT code | r2scan+rvv10 | 500 | Ba12Mg7Be2As6Cl24 | 28.707 | 7 | −140497.09653 | 5.5321 7.6896 | −0.319 | 0.0009 |
| Our DFT code | r2scan+rvv10 | 500 | Ba12Mg7Be2As6Cl24 | 28.707 | 7 | −140497.09799 | 5.5709 7.6734 | −0.267 | 0.0010 |
| Our DFT code | r2scan+rvv10 | 500 | Ba12Mg7Be2As6Cl24 | 28.707 | 7 | −140497.09976 | 5.5740 7.6953 | −0.247 | 0.0011 |
| Our DFT code | r2scan+rvv10 | 500 | Ba12Mg7Be2As6Cl24 | 28.422 | 7 | −140497.11385 | 5.6655 7.7412 | 0.017 | 0.0009 |
| Our DFT code | r2scan+rvv10 | 500 | Ba12Mg7Be2As6Cl24 | 28.422 | 7 | −140497.11443 | 5.6528 7.7479 | 0.023 | 0.0006 |
| Our DFT code | r2scan+rvv10 | 500 | Ba12Mg7Be2As6Cl24 | 28.434 | 7 | −140497.12048 | 5.6418 7.7538 | 0.001 | 0.0010 |
| Our DFT code | r2scan+rvv10 | 500 | Ba12Mg7Be2As6Cl24 | 28.468 | 7 | −140496.99953 | 5.6831 7.7465 | 0.017 | 0.0007 |
| Our DFT code | r2scan+rvv10 | 500 | Ba12Mg7Be2As6Cl24 | 28.487 | 7 | −140496.99962 | 5.6798 7.7406 | −0.001 | 0.0007 |
| Our DFT code | r2scan+rvv10 | 500 | Ba12Mg7Be2As6Cl24 | 28.558 | 7 | −140496.62343 | 5.7403 7.7453 | 0.058 | 0.0012 |
| Our DFT code | r2scan+rvv10 | 500 | Ba12Mg7Be2As6Cl24 | 28.620 | 7 | −140496.62459 | 5.7290 7.7266 | 0.002 | 0.0014 |
| Our DFT code | r2scan+rvv10 | 500 | Ba12Mg7Be2As6Cl24 | 28.752 | 7 | −140496.06119 | 5.7163 7.7743 | 0.077 | 0.0009 |
| Our DFT code | r2scan+rvv10 | 500 | Ba12Mg7Be2As6Cl24 | 28.838 | 7 | −140496.06614 | 5.7057 7.7640 | 0.012 | 0.0020 |
| Our DFT code | r2scan+rvv10 | 500 | Ba12Mg7Be2As6Cl24 | 28.853 | 7 | −140496.06661 | 5.7008 7.7607 | 0.000 | 0.0011 |
| Our DFT code | r2scan+rvv10 | 500 | Ba12Mg7Be2As6Cl24 | 29.088 | 7 | −140495.37203 | 5.6188 7.7478 | −0.002 | 0.0021 |
| Our DFT code | r2scan+rvv10 | 500 | Ba12Mg7Be2As6Cl24 | 29.096 | 7 | −140495.36873 | 5.6310 7.7426 | 0.011 | 0.0011 |
| Our DFT code | r2scan+rvv10 | 500 | Ba12Mg7Be2As6Cl24 | 29.107 | 7 | −140495.36751 | 5.6299 7.7388 | 0.002 | 0.0006 |
| Our DFT code | r2scan+rvv10 | 500 | Ba12Mg7Be2As6Cl24 | 29.361 | 7 | −140494.63643 | 5.4708 7.6362 | −0.071 | 0.0017 |
| Our DFT code | r2scan+rvv10 | 500 | Ba12Mg7Be2As6Cl24 | 29.273 | 7 | −140494.64134 | 5.4879 7.6513 | −0.011 | 0.0013 |
| Our DFT code | r2scan+rvv10 | 500 | Ba12Mg7Be2As6Cl24 | 29.256 | 7 | −140494.64560 | 5.4897 7.6569 | 0.001 | 0.0004 |
| Our DFT code | r2scan+rvv10 | 500 | Ba12Mg7Be2As6Cl24 | 28.980 | 7 | −140495.73462 | 5.6655 7.7556 | −0.001 | 0.0007 |
| Our DFT code | r2scan+rvv10 | 500 | Ba12Mg7Be2As6Cl24 | 29.182 | 7 | −140494.99868 | 5.5152 7.6774 | 0.025 | 0.0009 |
| Our DFT code | r2scan+rvv10 | 500 | Ba12Mg7Be2As6Cl24 | 29.201 | 7 | −140494.99910 | 5.5072 7.6706 | −0.006 | 0.0015 |
| Our DFT code | r2scan+rvv10 | 500 | Ba12Mg7Be2As6Cl24 | 29.196 | 7 | −140495.00031 | 5.5067 7.6717 | −0.002 | 0.0019 |
| Our DFT code | r2scan+rvv10 | 500 | Ba12Mg7Be2As6Cl24 | 29.044 | 7 | −140495.55484 | 5.6486 7.7518 | 0.000 | 0.0018 |
| Our DFT code | r2scan+rvv10 | 500 | Ba12Mg7Be2As6Cl24 | 29.151 | 7 | −140495.17446 | 5.6040 7.7261 | −0.006 | 0.0014 |
